# The study of a defect in HSE06 for S9: Ra2HoIn2I13

Its self-consistent runs, the preliminary ones and those for corrections included. Energies and band edges depend on the cutoff and k-points, and different programs and functionals share no zero. A gap that is reported also takes in k-points off these meshes
| Program | Functional | Cutoff (eV) | Cell | Å³/atom | k-points | Energy (eV) | Band edges on its mesh (eV) | Pressure (GPa) | Largest force (eV/Å) |
| --- | --- | --- | --- | --- | --- | --- | --- | --- | --- |
| VASP | r2scan (4f in the core) | 600 | Ra4Ho2In4I26 | 47.094 | 6 | −1099.74433 |  | 0.473 | 0.0382 |
| VASP | r2scan (4f in the core) | 600 | Ra4Ho2In4I26 | 47.094 | 20 | −1099.74622 |  | 0.474 | 0.0387 |
| VASP | r2scan (4f in the core) | 600 | Ra4Ho2In4I26 | 47.094 | 20 | −1099.74620 |  | 0.467 | 0.0368 |
| Our DFT code | hse06 (4f in the core) | 500 | Ra4Ho2In4I26 | 47.094 | 3 | −246858.54318 | 3.5961 6.7654 |  |  |
| VASP | r2scan (4f in the core) | 600 | Ra4Ho2In4I26 | 47.094 | 10 | −1099.74629 |  | 0.476 | 0.0389 |
| VASP | r2scan (4f in the core) | 330 | Ra4Ho2In4I26 | 47.094 | 10 | −1099.56411 |  | 0.398 | 0.0349 |
| VASP | r2scan+rvv10 (4f in the core) | 330 | Ra4Ho2In4I26 | 47.094 | 10 | −1089.37198 |  | −0.110 | 0.0299 |
| VASP | hse06 (4f in the core) | 330 | Ra4Ho2In4I26 | 47.094 | 1 | −125.70586 |  |  |  |
| Our DFT code | hse06 (4f in the core) | 500 | Ra4Ho2In4I26 | 47.094 | 1 | −246858.34490 | 3.5891 6.7729 |  |  |
| Our DFT code | pbesol (4f in the core) | 500 | Ra4Ho2In4I26 | 47.094 | 6 | −292304.16907 | 3.9882 6.0846 | −0.434 | 0.1919 |
| Our DFT code | pbesol (4f in the core) | 500 | Ra4Ho2In4I26 | 47.094 | 20 | −292304.17223 | 3.9880 6.0846 | −0.435 | 0.1914 |
| Our DFT code | pbesol (4f in the core) | 500 | Ra4Ho2In4I26 | 47.094 | 20 | −292304.17223 | 3.9880 6.0846 |  |  |
| Our DFT code | pbesol (4f in the core) | 500 | Ra4Ho2In4I26 | 47.094 | 7 | −292304.17162 | 3.9676 6.0846 |  |  |

Its other runs
| Program | Run | Functional | Cutoff or basis | Atoms | k-mesh | Charge | Energy (eV) | Levels round the gap (eV) |
| --- | --- | --- | --- | --- | --- | --- | --- | --- |
| VASP | supercell | pbesol | 300 eV | 72 | one point |  | −225.63561 | 1.051 1.061 3.321 3.329 |
| VASP | supercell | pbesol | 300 eV | 72 | one point |  | −220.14007 | 1.058 1.076 3.063 3.341 |
| VASP | supercell | pbesol | 300 eV | 72 | one point |  | −220.14308 | 1.061 1.071 3.050 3.340 |
| VASP | supercell | pbesol | 300 eV | 72 | one point | +2 | −222.32416 | 0.950 1.179 1.182 3.022 |
| VASP | supercell | pbesol | 300 eV | 72 | one point | +2 | −223.14849 | 1.103 1.231 2.466 2.623 |
| VASP | supercell | pbesol | 300 eV | 72 | one point | +2 | −223.12436 | 1.114 1.226 2.476 2.643 |
| VASP | supercell | pbesol | 300 eV | 72 | one point | -2 | −214.06597 | 1.266 2.904 2.918 3.299 |
| VASP | supercell | pbesol | 300 eV | 72 | one point | -2 | −214.35712 | 1.491 2.615 3.208 3.285 |
| VASP | supercell | pbesol | 300 eV | 72 | one point | -2 | −214.35304 | 1.506 2.650 3.214 3.285 |
| VASP | supercell | pbesol | 300 eV | 72 | one point | -2 | −214.35974 | 1.495 2.611 3.216 3.282 |
| VASP | supercell | pbesol | 300 eV | 72 | one point | -2 | −214.35507 | 1.494 2.631 3.213 3.287 |
| VASP | supercell | pbesol | 300 eV | 72 | one point |  | −220.14446 | 1.070 1.084 3.051 3.334 |
| VASP | supercell | pbesol | 300 eV | 72 | one point | -1 | −217.16513 | 1.248 2.877 3.246 3.345; 1.123 1.278 3.055 3.247 |
| VASP | supercell | pbesol | 300 eV | 72 | one point | -1 | −217.16713 | 1.158 2.790 3.296 3.329; 1.088 1.186 2.970 3.299 |
| VASP | supercell | pbesol | 300 eV | 72 | one point | -1 | −217.16582 | 1.240 2.876 3.251 3.354; 1.118 1.269 3.056 3.252 |
| VASP | supercell | pbesol | 300 eV | 72 | one point | +1 | −221.22490 | 0.984 0.997 3.027 3.347; 1.030 1.069 1.082 3.037 |
| VASP | supercell | pbesol | 300 eV | 72 | one point | +1 | −221.29644 | 1.132 1.330 2.927 3.347; 1.076 1.132 1.651 2.955 |
| VASP | supercell | pbesol | 300 eV | 72 | one point | +1 | −221.22112 | 0.973 0.985 3.018 3.345; 1.024 1.052 1.066 3.029 |
| VASP | supercell | r2scan+rvv10 | 330 eV | 72 | one point |  | −2178.74674 | 1.045 1.048 3.726 3.729 |
| VASP | supercell | r2scan+rvv10 | 330 eV | 72 | one point |  | −2164.43808 | 1.077 1.091 3.436 3.751 |
| VASP | supercell | r2scan+rvv10 | 330 eV | 72 | one point | +2 | −2167.14703 | 1.106 1.253 2.434 2.953 |
| VASP | supercell | r2scan+rvv10 | 330 eV | 72 | one point | -2 | −2158.05320 | 1.526 2.801 3.603 3.652 |
| VASP | supercell | r2scan+rvv10 | 330 eV | 72 | one point | -1 | −2161.16915 | 1.187 2.970 3.695 3.715; 1.107 1.221 3.386 3.697 |
| VASP | supercell | r2scan+rvv10 | 330 eV | 72 | one point | +1 | −2165.49785 | 1.130 1.140 3.286 3.773; 1.087 1.132 1.680 3.323 |
| VASP | supercell distorted for a carrier | pbesol | 300 eV | 72 | one point |  | −219.43277 | 1.288 2.285 3.199 3.287 |
| VASP | supercell distorted for a carrier | pbesol | 300 eV | 72 | one point |  | −219.44221 | 1.276 2.264 3.192 3.278 |
| VASP | supercell distorted for a carrier | pbesol | 300 eV | 72 | one point |  | −219.24344 | 1.410 2.197 3.146 3.286 |
| VASP | supercell distorted for a carrier | pbesol | 300 eV | 72 | one point |  | −219.12716 | 1.361 2.118 3.161 3.275 |
| VASP | supercell distorted for a carrier | r2scan+rvv10 | 330 eV | 72 | one point |  | −2163.72213 | 1.335 2.281 3.561 3.706 |
| VASP | supercell | pbesol | 300 eV | 72 | one point |  | −220.14272 | 1.064 1.080 3.066 3.337 |
| VASP | supercell | pbesol | 300 eV | 72 | one point |  | −225.62584 | 1.051 1.067 3.318 3.324 |
| VASP | supercell | hse06 | 330 eV | 72 | one point | +2 | −248.52706 | 0.715 0.875 2.576 3.089 |
| VASP | supercell | hse06 | 330 eV | 72 | one point |  | −251.68662 | 0.654 0.656 3.932 3.946 |
| VASP | supercell | hse06 | 330 eV | 72 | one point | +1 | −246.74080 | 0.736 0.747 3.438 3.987; 0.696 0.739 1.739 3.483 |
| VASP | supercell | hse06 | 330 eV | 72 | one point |  | −245.74543 | 0.684 0.702 3.624 3.963 |
| VASP | supercell | hse06 | 330 eV | 72 | one point | -1 | −242.45485 | 0.793 2.750 3.902 3.926; 0.778 0.835 3.542 3.908 |
| VASP | supercell | hse06 | 330 eV | 72 | one point | -2 | −239.42184 | 1.167 2.579 3.801 3.859 |
| VASP | supercell | hse06 | 330 eV | 72 | one point | +1 | −246.77668 | 0.737 0.765 3.355 3.804; 0.737 0.765 1.550 3.388 |
